# Phonons of Ca4Mg3H14 in DFT: Ca5Mg4H14S2

Calculated with VASP (r²SCAN+rVV10) and phonopy.

## The displacements

| Run | Atom | Displacement (Å) | Energy above the undisplaced cell (meV) | Restoring force over displacement (eV/Å²) | Electronic steps |
| --- | --- | --- | --- | --- | --- |
| 1 | Ca 1 | 0.0067 −0.0116 −0.0148 | 1.83 | 8.478 | 8 |
| 2 | Ca 4 | 0.0067 −0.0116 −0.0148 | 1.78 | 8.507 | 8 |
| 3 | Ca 7 | 0.0067 −0.0116 −0.0148 | 1.09 | 4.806 | 9 |
| 4 | Mg 13 | 0.0067 −0.0116 −0.0148 | 1.88 | 8.643 | 8 |
| 5 | Mg 13 | 0.0067 0.0116 −0.0148 | 1.33 | 6.309 | 9 |
| 6 | H 22 | 0.0067 −0.0116 −0.0148 | 0.92 | 3.887 | 8 |
| 7 | H 22 | 0.0067 0.0116 −0.0148 | 0.78 | 3.366 | 8 |
| 8 | H 31 | 0.0067 −0.0116 −0.0148 | 0.82 | 3.498 | 8 |
| 9 | H 31 | 0.0067 0.0116 −0.0148 | 0.96 | 4.313 | 8 |
| 10 | H 40 | 0.0067 −0.0116 −0.0148 | 0.73 | 3.155 | 8 |
| 11 | H 40 | 0.0067 0.0116 −0.0148 | 0.87 | 3.467 | 8 |
| 12 | H 49 | 0.0067 −0.0116 −0.0148 | 0.69 | 2.803 | 8 |
| 13 | H 49 | 0.0067 0.0116 −0.0148 | 0.86 | 3.802 | 8 |
| 14 | H 58 | 0.0067 −0.0116 −0.0148 | 1.00 | 4.353 | 9 |
| 15 | Ca 1 | −0.0067 0.0116 0.0148 | 1.78 | 8.479 | 8 |
| 16 | Ca 4 | −0.0067 0.0116 0.0148 | 1.82 | 8.456 | 8 |
| 17 | Ca 7 | −0.0067 0.0116 0.0148 | 1.10 | 4.818 | 9 |
| 18 | Mg 13 | −0.0067 0.0116 0.0148 | 1.83 | 8.609 | 9 |
| 19 | Mg 13 | −0.0067 −0.0116 0.0148 | 1.43 | 6.479 | 9 |
| 20 | H 22 | −0.0067 0.0116 0.0148 | 0.91 | 3.977 | 8 |
| 21 | H 22 | −0.0067 −0.0116 0.0148 | 0.78 | 3.390 | 8 |
| 22 | H 31 | −0.0067 0.0116 0.0148 | 0.84 | 3.504 | 8 |
| 23 | H 31 | −0.0067 −0.0116 0.0148 | 0.95 | 4.172 | 8 |
| 24 | H 40 | −0.0067 0.0116 0.0148 | 0.80 | 3.180 | 8 |
| 25 | H 40 | −0.0067 −0.0116 0.0148 | 0.70 | 3.324 | 8 |
| 26 | H 49 | −0.0067 0.0116 0.0148 | 0.71 | 2.859 | 9 |
| 27 | H 49 | −0.0067 −0.0116 0.0148 | 0.85 | 3.708 | 8 |
| 28 | H 58 | −0.0067 0.0116 0.0148 | 0.98 | 4.280 | 9 |

## The run that the report quotes

```
DAV:   2    -0.352402543163E+03   -0.40642E-02   -0.46312E-01  3096   0.349E+00    0.170E+00
DAV:   3    -0.352385548560E+03    0.16995E-01   -0.34339E-02  3024   0.726E-01    0.153E+00
DAV:   4    -0.352377597651E+03    0.79509E-02   -0.14336E-02  3056   0.339E-01    0.386E-01
DAV:   5    -0.352376549466E+03    0.10482E-02   -0.71891E-03  3080   0.230E-01    0.128E-01
DAV:   6    -0.352376570084E+03   -0.20617E-04   -0.43354E-04  3000   0.101E-01    0.262E-02
DAV:   7    -0.352376566470E+03    0.36140E-05   -0.23236E-05  2352   0.194E-02    0.149E-02
DAV:   8    -0.352376564605E+03    0.18642E-05   -0.31174E-06  1920   0.745E-03
   1 F= -.35237656E+03 E0= -.35237656E+03  d E =-.197276E-34
```

```
  FREE ENERGIE OF THE ION-ELECTRON SYSTEM (eV)
  ---------------------------------------------------
  free  energy   TOTEN  =      -352.37656461 eV

  energy  without entropy=     -352.37656461  energy(sigma->0) =     -352.37656461
 POSITION                                       TOTAL-FORCE (eV/Angst)
 -----------------------------------------------------------------------------------
      4.28979     -3.27532     -1.88720        -0.003497      0.003917      0.009229
      4.28979     -3.27532     -8.73180        -0.001689     -0.001442      0.001975
      7.38019      2.07741     -1.88720         0.001357     -0.000585      0.000843
      9.96280     -0.00000     -8.73180         0.002093      0.000741      0.001975
      3.78201      0.00000     -1.88720        -0.000172     -0.001468      0.000843
      9.96280     -0.00000     -1.88720        -0.001643      0.004987      0.009229
      7.38019     -2.07741     -1.88720        -0.000097      0.000167      0.000965
      4.28979      3.27532     -1.88720        -0.003183      0.005512      0.007222
      4.28979      3.27532     -8.73180         0.001920     -0.003325      0.001509
      4.28979     -3.27532     -4.95740        -0.000499      0.002123     -0.001113
      7.38019      2.07741      1.88720        -0.000677     -0.001941     -0.001680
      7.38019      2.07741     -4.95740        -0.001006     -0.001465     -0.002261
      3.78201      0.00000      1.88720         0.002019     -0.000384     -0.001680
      3.78201     -0.00000     -4.95740         0.001772      0.000139     -0.002261
      9.96280     -0.00000     -4.95740        -0.001589      0.001494     -0.001113
      7.38019     -2.07741     -4.95740        -0.001051      0.001820     -0.001165
      4.28979      3.27532     -4.95740         0.001309     -0.002268     -0.003839
      7.38019     -2.07741      1.88720        -0.000326      0.000564     -0.000520
      5.36879     -1.40643     -3.42230        -0.002877     -0.004655      0.000158
      5.36879     -1.40643    -10.26690        -0.002058      0.007310      0.016025
      8.45919      3.94629     -3.42230        -0.001637     -0.005545     -0.000127
      7.80481      0.00000    -10.26690        -0.005302      0.005438      0.016025
      1.62401     -0.00000     -3.42230         0.005620     -0.001355     -0.000127
      7.80481     -0.00000     -3.42230         0.005470      0.000164      0.000158
      5.36879      1.40643    -10.26690        -0.005888      0.010199      0.005931
      8.45919     -3.94629     -3.42230        -0.002796      0.004844     -0.000418
      5.36879      1.40643     -3.42230        -0.001275      0.002208     -0.001629
      5.46781     -1.23493     -6.84460        -0.004573      0.004574      0.008102
      8.55820      4.11779     -0.00000         0.000235     -0.001578     -0.001485
      5.46781     -1.23493     -0.00000        -0.000559     -0.001030     -0.001008
      1.42598     -0.00000      0.00000         0.001249     -0.000993     -0.001485
      7.60677      0.00000     -0.00000         0.001172     -0.000031     -0.001008
      7.60677     -0.00000     -6.84460        -0.001675      0.006247      0.008102
      8.55820     -4.11779     -0.00000        -0.000659      0.001141     -0.000870
      5.46781      1.23493     -0.00000         0.000374     -0.000647      0.000187
      5.46781      1.23493     -6.84460        -0.006060      0.010497      0.016592
      3.09040      1.78424     -0.00000        -0.001331      0.001705      0.001671
      3.09040      1.78424     -6.84460         0.003093     -0.001231     -0.000076
      6.18079     -3.56848     -0.00000        -0.001512     -0.000317      0.000186
      3.09040     -1.78424     -6.84460         0.001030      0.001151      0.000186
      6.18080      3.56848     -0.00000        -0.000811      0.002005      0.001671
      3.09040     -1.78424     -0.00000        -0.000480     -0.003294     -0.000076
      4.45101     -2.99608     -6.84460         0.000412     -0.001136     -0.001343
      7.54141      2.35665      0.00000        -0.000007      0.004402      0.001453
      7.54141      2.35665     -6.84460         0.014971      0.017508      0.010152
      3.45957      0.00000      0.00000        -0.003809      0.002207      0.001453
      3.45957      0.00000     -6.84460        -0.022648     -0.004211      0.010152
      9.64037      0.00000     -6.84460         0.000778     -0.000925     -0.001343
      7.54141     -2.35665     -0.00000         0.002350     -0.004071      0.000385
      7.54141     -2.35665     -6.84460         0.003519     -0.006096     -0.008947
      4.45101      2.99608     -6.84460        -0.004090      0.007085      0.005721
      6.17409      0.01161     -8.65714         0.042983     -0.074448     -0.149162
      6.18079      0.00000      5.01722        -0.001254      0.002173      0.001714
      6.18079     -0.00000     -1.82738        -0.001125      0.001948      0.001935
      6.18079     -0.00000    -11.86182         0.002432     -0.004212      0.030166
      6.18079     -0.00000      1.82738        -0.000646      0.001119     -0.000747
      6.18079      0.00000     -5.01722         0.000837     -0.001450      0.013199
      6.18079     -3.56848     -3.42230        -0.001648     -0.006381     -0.001047
      3.09040      1.78424     -3.42230        -0.000663      0.012441      0.004905
      9.27119      1.78424     -3.42230        -0.001301      0.001665     -0.003674
      3.09040     -1.78424     -3.42230        -0.000792      0.001959     -0.003674
      9.27119     -1.78424     -3.42230         0.006350     -0.001763     -0.001047
      6.18080      3.56848     -3.42230        -0.010443      0.006794      0.004905
 -----------------------------------------------------------------------------------
    total drift:                               -0.000385      0.000669     -0.001281
```

## Frequencies at the wave vectors that the supercell holds, in THz

(0.333, 0.333, −0.333): 1.90i 3.59 3.59 3.86 3.86 4.35 4.37 4.37 4.74 5.17 5.17 5.66 5.81 5.81 7.09 7.27 7.27 7.77 8.88 9.22 9.22 12.06 12.06 13.97 19.22 19.22 20.57 20.79 21.67 21.67 22.08 22.37 22.37 22.95 23.77 23.77 24.61 24.61 27.14 27.14 27.26 28.34 28.34 28.94 29.02 29.02 30.33 30.89 30.89 32.10 32.29 32.29 33.94 35.57 35.57 35.89 36.25 36.97 36.97 45.54 46.33 46.33 46.92

Further known sources of error: the phonons' missing dipole–dipole term.
